# A comparison of methods: CsRbZn3AuH9 (part 1 of 2)

The nominal charges in CsRbZn3AuH9 are Cs +1, Rb +1, Zn +2, Au +1 and H -1.

VASP's OUTCAR for polymorph S15, relaxed in r2SCAN+D3(BJ)
  FREE ENERGIE OF THE ION-ELECTRON SYSTEM (eV)
  ---------------------------------------------------
  free  energy   TOTEN  =      -307.24580693 eV
  energy  without entropy=     -307.24580693  energy(sigma->0) =     -307.24580693
 Edisp (eV)   -1.78546
  in kB      -1.94109    -1.82351    -1.93188     0.00838    -0.00001    -0.03187
  external pressure =       -1.90 kB  Pullay stress =        0.00 kB
 VOLUME and BASIS-vectors are now :
 -----------------------------------------------------------------------------
  energy-cutoff  :      600.00
  volume of cell :      489.90
      direct lattice vectors                 reciprocal lattice vectors
     7.084520765 -0.014995394 -0.010420008     0.141083450 -0.007605433 -0.036211584
     0.412810563  7.803378819 -0.030579684     0.000263697  0.128115741 -0.005084515
     2.291708250  0.346744811  8.855866784     0.000166912  0.000433440  0.112859330
  length of vectors
     7.084544298  7.814350175  9.154153983     0.145854932  0.128216867  0.112860286

VASP's OUTCAR for polymorph S15, relaxed in r2SCAN+D4
  FREE ENERGIE OF THE ION-ELECTRON SYSTEM (eV)
  ---------------------------------------------------
  free  energy   TOTEN  =      -306.87561545 eV
  energy  without entropy=     -306.87561545  energy(sigma->0) =     -306.87561545
  Edisp (eV):   -1.39434
  in kB      -2.51488    -2.50431    -2.47503     0.01949     0.02825     0.00344
  external pressure =       -2.50 kB  Pullay stress =        0.00 kB
 VOLUME and BASIS-vectors are now :
 -----------------------------------------------------------------------------
  energy-cutoff  :      600.00
  volume of cell :      497.33
      direct lattice vectors                 reciprocal lattice vectors
     7.133579885 -0.017156217 -0.009995485     0.140113337 -0.007089132 -0.036886263
     0.390454950  7.846430229 -0.024844923     0.000299974  0.127416958 -0.004612874
     2.353697960  0.315936103  8.879857583     0.000158556  0.000348520  0.112559992
  length of vectors
     7.133607518  7.856178440  9.191930178     0.145060675  0.127500783  0.112560643

VASP's OUTCAR for polymorph S34, relaxed in r2SCAN+D3(BJ)
  FREE ENERGIE OF THE ION-ELECTRON SYSTEM (eV)
  ---------------------------------------------------
  free  energy   TOTEN  =      -307.23817397 eV
  energy  without entropy=     -307.23817397  energy(sigma->0) =     -307.23817397
 Edisp (eV)   -1.77096
  in kB      -1.69824    -1.56157    -1.69206    -0.01404    -0.03191    -0.02898
  external pressure =       -1.65 kB  Pullay stress =        0.00 kB
 VOLUME and BASIS-vectors are now :
 -----------------------------------------------------------------------------
  energy-cutoff  :      600.00
  volume of cell :      495.19
      direct lattice vectors                 reciprocal lattice vectors
     7.039223742 -0.018323044 -0.004998176     0.142013577 -0.007338939 -0.040051176
     0.394077185  7.816154150 -0.034904630     0.000328683  0.127896971 -0.005960009
     2.558250647  0.412614028  8.995445642     0.000080183  0.000492195  0.111121986
  length of vectors
     7.039249364  7.826160032  9.361246659     0.147735618  0.128036186  0.111123105

VASP's OUTCAR for polymorph S34, relaxed in r2SCAN+D4
  FREE ENERGIE OF THE ION-ELECTRON SYSTEM (eV)
  ---------------------------------------------------
  free  energy   TOTEN  =      -306.87204641 eV
  energy  without entropy=     -306.87204641  energy(sigma->0) =     -306.87204641
  Edisp (eV):   -1.38396
  in kB      -2.70140    -2.42740    -2.63435    -0.00866     0.20580     0.00236
  external pressure =       -2.59 kB  Pullay stress =        0.00 kB
 VOLUME and BASIS-vectors are now :
 -----------------------------------------------------------------------------
  energy-cutoff  :      600.00
  volume of cell :      502.95
      direct lattice vectors                 reciprocal lattice vectors
     7.096998346 -0.026196856 -0.002100769     0.140867090 -0.006942661 -0.040281301
     0.377476852  7.857771521 -0.034253481     0.000467896  0.127215212 -0.005701907
     2.597242218  0.394498443  9.014780512     0.000034605  0.000481762  0.110897882
  length of vectors
     7.097047006  7.866907611  9.389758455     0.146677608  0.127343790  0.110898934

VASP's OUTCAR for polymorph S34, relaxed in r2SCAN+rVV10
  FREE ENERGIE OF THE ION-ELECTRON SYSTEM (eV)
  ---------------------------------------------------
  free  energy   TOTEN  =      -299.64374204 eV
  energy  without entropy=     -299.64374204  energy(sigma->0) =     -299.64374204
  in kB      -1.56024    -1.62665    -1.69819    -0.02477    -0.10373     0.04872
  external pressure =       -1.63 kB  Pullay stress =        0.00 kB
 VOLUME and BASIS-vectors are now :
 -----------------------------------------------------------------------------
  energy-cutoff  :      600.00
  volume of cell :      494.32
      direct lattice vectors                 reciprocal lattice vectors
     7.028523105 -0.020493442 -0.003552126     0.142235990 -0.007372050 -0.039407610
     0.392029255  7.808713376 -0.045817415     0.000370060  0.128006623 -0.006283531
     2.516454755  0.434585420  9.001475713     0.000058012  0.000648643  0.111045361
  length of vectors
     7.028553879  7.818682163  9.356707435     0.147778157  0.128161286  0.111047271

VASP's OUTCAR for polymorph S36, relaxed in r2SCAN+D3(BJ)
  FREE ENERGIE OF THE ION-ELECTRON SYSTEM (eV)
  ---------------------------------------------------
  free  energy   TOTEN  =      -307.23663841 eV
  energy  without entropy=     -307.23663841  energy(sigma->0) =     -307.23663841
 Edisp (eV)   -1.75557
  in kB      -3.24415    -3.17220    -3.26944    -0.00283     0.00941    -0.05636
  external pressure =       -3.23 kB  Pullay stress =        0.00 kB
 VOLUME and BASIS-vectors are now :
 -----------------------------------------------------------------------------
  energy-cutoff  :      600.00
  volume of cell :      499.62
      direct lattice vectors                 reciprocal lattice vectors
     7.063435690 -0.023173227 -0.006170745     0.141515404 -0.007224988 -0.040128258
     0.389702075  7.840316284 -0.037314047     0.000413095  0.127497075 -0.005939362
     2.577600278  0.411652037  9.015989800     0.000098566  0.000522721  0.110862011
  length of vectors
     7.063476397  7.850084043  9.386242735     0.147272153  0.127636009  0.110863287

VASP's OUTCAR for polymorph S36, relaxed in r2SCAN+D4
  FREE ENERGIE OF THE ION-ELECTRON SYSTEM (eV)
  ---------------------------------------------------
  free  energy   TOTEN  =      -306.87263445 eV
  energy  without entropy=     -306.87263445  energy(sigma->0) =     -306.87263445
  Edisp (eV):   -1.38683
  in kB      -2.53112    -2.56859    -2.46767    -0.01467    -0.02747    -0.03904
  external pressure =       -2.52 kB  Pullay stress =        0.00 kB
 VOLUME and BASIS-vectors are now :
 -----------------------------------------------------------------------------
  energy-cutoff  :      600.00
  volume of cell :      501.88
      direct lattice vectors                 reciprocal lattice vectors
     7.086025431 -0.023426862 -0.000752980     0.141095180 -0.007067997 -0.040355920
     0.382471246  7.853310005 -0.038217977     0.000420186  0.127285615 -0.005910671
     2.598990395  0.410041476  9.014955995     0.000013566  0.000539024  0.110898347
  length of vectors
     7.086064196  7.862710913  9.391076438     0.146923132  0.127423469  0.110899658

VASP's OUTCAR for polymorph S67, relaxed in r2SCAN+D3(BJ)
  FREE ENERGIE OF THE ION-ELECTRON SYSTEM (eV)
  ---------------------------------------------------
  free  energy   TOTEN  =      -614.45449426 eV
  energy  without entropy=     -614.45449426  energy(sigma->0) =     -614.45449426
 Edisp (eV)   -3.60551
  in kB      -2.45261    -2.49041    -2.65718     0.24847     0.07172    -0.04551
  external pressure =       -2.53 kB  Pullay stress =        0.00 kB
 VOLUME and BASIS-vectors are now :
 -----------------------------------------------------------------------------
  energy-cutoff  :      600.00
  volume of cell :      971.16
      direct lattice vectors                 reciprocal lattice vectors
    10.025759680 -0.001116485  0.004902437     0.099726625  0.030676653  0.040606405
    -2.985596742  9.712047157 -0.004669508     0.000000008  0.102976174  0.023434545
    -3.362738005 -2.269647638  9.973296182    -0.000049021  0.000033134  0.100258765
  length of vectors
    10.025760941 10.160593963 10.766891104     0.111961319  0.105609044  0.100258782

VASP's OUTCAR for polymorph S67, relaxed in r2SCAN+D4
  FREE ENERGIE OF THE ION-ELECTRON SYSTEM (eV)
  ---------------------------------------------------
  free  energy   TOTEN  =      -613.70490515 eV
  energy  without entropy=     -613.70490515  energy(sigma->0) =     -613.70490515
  Edisp (eV):   -2.86099
  in kB      -1.01222    -1.08695    -1.26348     0.26573     0.06789    -0.02132
  external pressure =       -1.12 kB  Pullay stress =        0.00 kB
 VOLUME and BASIS-vectors are now :
 -----------------------------------------------------------------------------
  energy-cutoff  :      600.00
  volume of cell :      969.80
      direct lattice vectors                 reciprocal lattice vectors
    10.014716773  0.003895835 -0.004313211     0.099858561  0.030698433  0.040527286
    -2.987205570  9.715590619  0.001101421    -0.000029973  0.102915486  0.023362337
    -3.349392269 -2.263650035  9.967506800     0.000043215  0.000001912  0.100340947
  length of vectors
    10.014718460 10.164452735 10.756102076     0.112056178  0.105533866  0.100340956

VASP's OUTCAR for polymorph S67, relaxed in r2SCAN+rVV10
  FREE ENERGIE OF THE ION-ELECTRON SYSTEM (eV)
  ---------------------------------------------------
  free  energy   TOTEN  =      -599.30114921 eV
  energy  without entropy=     -599.30114921  energy(sigma->0) =     -599.30114921
  in kB      -1.20872    -1.41870    -1.49643     0.35736     0.05578     0.06587
  external pressure =       -1.37 kB  Pullay stress =        0.00 kB
 VOLUME and BASIS-vectors are now :
 -----------------------------------------------------------------------------
  energy-cutoff  :      600.00
  volume of cell :      956.17
      direct lattice vectors                 reciprocal lattice vectors
    10.013693388  0.005063674 -0.001349944     0.099853149  0.030837100  0.040714888
    -2.977349532  9.636684965  0.003200559    -0.000049235  0.103746962  0.023941177
    -3.332992140 -2.287741236  9.906869070     0.000013622 -0.000029315  0.100937878
  length of vectors
    10.013694760 10.086144833 10.699936978     0.112157390  0.106473539  0.100937883

VASP's OUTCAR for polymorph S148, relaxed in r2SCAN+D3(BJ)
  FREE ENERGIE OF THE ION-ELECTRON SYSTEM (eV)
  ---------------------------------------------------
  free  energy   TOTEN  =      -307.16695453 eV
  energy  without entropy=     -307.16695453  energy(sigma->0) =     -307.16695453
 Edisp (eV)   -1.77239
  in kB      -1.25502    -1.15099    -1.36432    -0.03774    -0.00994     0.02487
  external pressure =       -1.26 kB  Pullay stress =        0.00 kB
 VOLUME and BASIS-vectors are now :
 -----------------------------------------------------------------------------
  energy-cutoff  :      600.00
  volume of cell :      494.10
      direct lattice vectors                 reciprocal lattice vectors
     7.156646299 -0.019716419 -0.010252405     0.139650553 -0.007894062 -0.040453030
     0.427422878  7.841732639 -0.054712369     0.000342775  0.127463323 -0.005852280
     2.570544960  0.396964078  8.796482516     0.000164896  0.000783596  0.113598255
  length of vectors
     7.156680802  7.853563175  9.172970431     0.145605772  0.127598062  0.113601078

VASP's OUTCAR for polymorph S148, relaxed in r2SCAN+D4
  FREE ENERGIE OF THE ION-ELECTRON SYSTEM (eV)
  ---------------------------------------------------
  free  energy   TOTEN  =      -306.80282354 eV
  energy  without entropy=     -306.80282354  energy(sigma->0) =     -306.80282354
  Edisp (eV):   -1.39504
  in kB      -1.61119    -1.46081    -1.60535    -0.06987    -0.02212     0.02202
  external pressure =       -1.56 kB  Pullay stress =        0.00 kB
 VOLUME and BASIS-vectors are now :
 -----------------------------------------------------------------------------
  energy-cutoff  :      600.00
  volume of cell :      498.70
      direct lattice vectors                 reciprocal lattice vectors
     7.188014692 -0.019045075 -0.024293510     0.138961712 -0.007657991 -0.040970982
     0.420950578  7.865733598 -0.042461791     0.000318151  0.127087030 -0.005495503
     2.617644401  0.374336879  8.808323902     0.000384793  0.000591520  0.113389486
  length of vectors
     7.188080975  7.877104000  9.196671151     0.145077991  0.127206191  0.113391682

VASP's OUTCAR for polymorph S148, relaxed in r2SCAN+rVV10
  FREE ENERGIE OF THE ION-ELECTRON SYSTEM (eV)
  ---------------------------------------------------
  free  energy   TOTEN  =      -299.57763762 eV
  energy  without entropy=     -299.57763762  energy(sigma->0) =     -299.57763762
  in kB      -1.96472    -1.78611    -1.82249     0.02218     0.01713    -0.04184
  external pressure =       -1.86 kB  Pullay stress =        0.00 kB
 VOLUME and BASIS-vectors are now :
 -----------------------------------------------------------------------------
  energy-cutoff  :      600.00
  volume of cell :      493.15
      direct lattice vectors                 reciprocal lattice vectors
     7.144607113 -0.027429402 -0.006083515     0.139900594 -0.008055313 -0.040152541
     0.435149969  7.824581412 -0.053588525     0.000485429  0.127735395 -0.005836460
     2.552499477  0.393056365  8.814635118     0.000099505  0.000771007  0.113384496
  length of vectors
     7.144662356  7.836855332  9.185180409     0.145771365  0.127869586  0.113387161

VASP's OUTCAR for polymorph F1, relaxed in r2SCAN+D3(BJ)
  FREE ENERGIE OF THE ION-ELECTRON SYSTEM (eV)
  ---------------------------------------------------
  free  energy   TOTEN  =      -614.51268832 eV
  energy  without entropy=     -614.51268832  energy(sigma->0) =     -614.51268832
 Edisp (eV)   -3.73026
  in kB      -2.16200    -1.81184    -1.96904     0.27120     0.33677     0.38304
  external pressure =       -1.98 kB  Pullay stress =        0.00 kB
 VOLUME and BASIS-vectors are now :
 -----------------------------------------------------------------------------
  energy-cutoff  :      600.00
  volume of cell :      941.73
      direct lattice vectors                 reciprocal lattice vectors
     8.012321130 -0.006693565  0.004581183     0.124791195 -0.023835143 -0.005822078
     2.026869862 10.612554334 -0.002788239     0.000094080  0.094202985 -0.026902808
     1.120370205  3.161103169 11.072849914    -0.000051606  0.000033582  0.090306621
  length of vectors
     8.012325236 10.804374980 11.569607075     0.127180396  0.097969242  0.090306642

VASP's OUTCAR for polymorph F1, relaxed in r2SCAN+D4
  FREE ENERGIE OF THE ION-ELECTRON SYSTEM (eV)
  ---------------------------------------------------
  free  energy   TOTEN  =      -613.77192889 eV
  energy  without entropy=     -613.77192889  energy(sigma->0) =     -613.77192889
  Edisp (eV):   -2.95681
  in kB      -2.88288    -2.69479    -2.68336     0.14130     0.27041     0.27840
  external pressure =       -2.75 kB  Pullay stress =        0.00 kB
 VOLUME and BASIS-vectors are now :
 -----------------------------------------------------------------------------
  energy-cutoff  :      600.00
  volume of cell :      950.74
      direct lattice vectors                 reciprocal lattice vectors
     8.041288451 -0.003128989  0.000817581     0.124349490 -0.023826707 -0.005713988
     2.038956477 10.638896244  0.009333661     0.000039318  0.094010798 -0.026923796
     1.120616627  3.182816204 11.115191798    -0.000009180 -0.000077190  0.089989987
  length of vectors
     8.041289101 10.832522510 11.616091827     0.126740512  0.097790196  0.089990021

VASP's OUTCAR for polymorph F1, relaxed in r2SCAN+rVV10
  FREE ENERGIE OF THE ION-ELECTRON SYSTEM (eV)
  ---------------------------------------------------
  free  energy   TOTEN  =      -599.34296383 eV
  energy  without entropy=     -599.34296383  energy(sigma->0) =     -599.34296383
  in kB      -1.96521    -1.72850    -1.81534     0.21185     0.27666     0.29971
  external pressure =       -1.84 kB  Pullay stress =        0.00 kB
 VOLUME and BASIS-vectors are now :
 -----------------------------------------------------------------------------
  energy-cutoff  :      600.00
  volume of cell :      940.98
      direct lattice vectors                 reciprocal lattice vectors
     8.007985466  0.001014376  0.001552298     0.124879488 -0.023913243 -0.005714069
     2.033299902 10.618982174 -0.002948754    -0.000006697  0.094164773 -0.026985866
     1.113537493  3.171112834 11.065039060    -0.000017521  0.000028449  0.090368348
  length of vectors
     8.007985681 10.811896208 11.564212544     0.127276786  0.097955303  0.090368354

VASP's OUTCAR for polymorph S102, relaxed in r2SCAN+D3(BJ)
  FREE ENERGIE OF THE ION-ELECTRON SYSTEM (eV)
  ---------------------------------------------------
  free  energy   TOTEN  =      -307.20533251 eV
  energy  without entropy=     -307.20533251  energy(sigma->0) =     -307.20533251
 Edisp (eV)   -1.78387
  in kB      -0.66544    -0.93639     2.24285    -0.42620    -1.95447     0.49058
  external pressure =        0.21 kB  Pullay stress =        0.00 kB
 VOLUME and BASIS-vectors are now :
 -----------------------------------------------------------------------------
  energy-cutoff  :      600.00
  volume of cell :      491.57
      direct lattice vectors                 reciprocal lattice vectors
     7.046065952  0.050570140 -0.077333532     0.141511820 -0.006548184 -0.041761032
     0.368474729  7.823540132  0.021875668    -0.000989264  0.127884164 -0.006508125
     2.646217950  0.473033016  8.892826423     0.001233044 -0.000371529  0.112103036
  length of vectors
     7.046671782  7.832243125  9.290241733     0.147690411  0.128053480  0.112110433

VASP's OUTCAR for polymorph S102, relaxed in r2SCAN+D4
  FREE ENERGIE OF THE ION-ELECTRON SYSTEM (eV)
  ---------------------------------------------------
  free  energy   TOTEN  =      -306.84085298 eV
  energy  without entropy=     -306.84085298  energy(sigma->0) =     -306.84085298
  Edisp (eV):   -1.39205
  in kB      -1.39346    -1.92484     1.30069    -0.44258    -1.88941     0.54622
  external pressure =       -0.67 kB  Pullay stress =        0.00 kB
 VOLUME and BASIS-vectors are now :
 -----------------------------------------------------------------------------
  energy-cutoff  :      600.00
  volume of cell :      500.56
      direct lattice vectors                 reciprocal lattice vectors
     7.107854068  0.045797399 -0.053128101     0.140417815 -0.006207654 -0.041690883
     0.354824337  7.880094837  0.021749436    -0.000864460  0.126958100 -0.006213348
     2.668774921  0.454762297  8.920908172     0.000838360 -0.000346497  0.111863070
  length of vectors
     7.108200156  7.888109278  9.322648279     0.146607733  0.127112990  0.111866749

VASP's OUTCAR for polymorph S93, relaxed in r2SCAN+D3(BJ)
  FREE ENERGIE OF THE ION-ELECTRON SYSTEM (eV)
  ---------------------------------------------------
  free  energy   TOTEN  =      -307.14789791 eV
  energy  without entropy=     -307.14789791  energy(sigma->0) =     -307.14789791
 Edisp (eV)   -1.76685
  in kB      -1.73217    -1.57517     0.87180    -0.64380    -1.92221     0.60050
  external pressure =       -0.81 kB  Pullay stress =        0.00 kB
 VOLUME and BASIS-vectors are now :
 -----------------------------------------------------------------------------
  energy-cutoff  :      600.00
  volume of cell :      497.59
      direct lattice vectors                 reciprocal lattice vectors
     7.157606902  0.032535047  0.006499869     0.139786238 -0.009123966 -0.036630653
     0.519644589  7.821144478  0.034924367    -0.000574684  0.127930270 -0.007515936
     2.365904889  0.533253085  8.895707116    -0.000099882 -0.000495585  0.112470045
  length of vectors
     7.157683797  7.838466122  9.220383392     0.144793798  0.128152149  0.112471182

VASP's OUTCAR for polymorph S93, relaxed in r2SCAN+D4
  FREE ENERGIE OF THE ION-ELECTRON SYSTEM (eV)
  ---------------------------------------------------
  free  energy   TOTEN  =      -306.79162183 eV
  energy  without entropy=     -306.79162183  energy(sigma->0) =     -306.79162183
  Edisp (eV):   -1.38553
  in kB      -2.14212    -2.24994     0.45382    -0.50246    -1.89426     0.44157
  external pressure =       -1.31 kB  Pullay stress =        0.00 kB
 VOLUME and BASIS-vectors are now :
 -----------------------------------------------------------------------------
  energy-cutoff  :      600.00
  volume of cell :      506.06
      direct lattice vectors                 reciprocal lattice vectors
     7.226167737  0.031095904 -0.002029647     0.138412118 -0.008519580 -0.037316845
     0.496833694  7.854585887  0.049576282    -0.000550315  0.127396136 -0.007472839
     2.438051955  0.533829103  8.921116859     0.000034548 -0.000709902  0.112126626
  length of vectors
     7.226234929  7.870439695  9.263660014     0.143607258  0.127616306  0.112128879

VASP's OUTCAR for polymorph S7, relaxed in r2SCAN+D3(BJ)
  FREE ENERGIE OF THE ION-ELECTRON SYSTEM (eV)
  ---------------------------------------------------
  free  energy   TOTEN  =      -614.53880905 eV
  energy  without entropy=     -614.53880905  energy(sigma->0) =     -614.53880905
 Edisp (eV)   -3.67268
  in kB      -2.11757    -2.13276    -1.94815     0.25819     0.22182    -0.01701
  external pressure =       -2.07 kB  Pullay stress =        0.00 kB
 VOLUME and BASIS-vectors are now :
 -----------------------------------------------------------------------------
  energy-cutoff  :      600.00
  volume of cell :      957.44
      direct lattice vectors                 reciprocal lattice vectors
     8.082187835 -0.005599825  0.008587450     0.123715003 -0.033497568 -0.008788544
     2.755154861 10.178264758 -0.010596032     0.000091708  0.098200559 -0.022276415
     1.540757948  2.637865964 11.634780914    -0.000091229  0.000114157  0.085935390
  length of vectors
     8.082194337 10.544575101 12.029147884     0.128470726  0.100695565  0.085935514

VASP's OUTCAR for polymorph S7, relaxed in r2SCAN+D4
  FREE ENERGIE OF THE ION-ELECTRON SYSTEM (eV)
  ---------------------------------------------------
  free  energy   TOTEN  =      -613.80609406 eV
  energy  without entropy=     -613.80609406  energy(sigma->0) =     -613.80609406
  Edisp (eV):   -2.91936
  in kB      -2.44573    -2.44612    -2.00486     0.23772     0.09169     0.07954
  external pressure =       -2.30 kB  Pullay stress =        0.00 kB
 VOLUME and BASIS-vectors are now :
 -----------------------------------------------------------------------------
  energy-cutoff  :      600.00
  volume of cell :      964.03
      direct lattice vectors                 reciprocal lattice vectors
     8.103824650 -0.012330467  0.003484923     0.123351577 -0.033290092 -0.008618723
     2.754069935 10.201866053  0.011348830     0.000158780  0.098003412 -0.022467176
     1.535313333  2.670357221 11.659137846    -0.000037024 -0.000085445  0.085794081
  length of vectors
     8.103834780 10.567076274 12.059166224     0.128055161  0.100545850  0.085794131

VASP's OUTCAR for polymorph S135, relaxed in r2SCAN+D3(BJ)
  FREE ENERGIE OF THE ION-ELECTRON SYSTEM (eV)
  ---------------------------------------------------
  free  energy   TOTEN  =      -307.14581335 eV
  energy  without entropy=     -307.14581335  energy(sigma->0) =     -307.14581335
 Edisp (eV)   -1.76204
  in kB      -1.81590    -2.03943     0.99304    -0.41218    -1.91157     0.25243
  external pressure =       -0.95 kB  Pullay stress =        0.00 kB
 VOLUME and BASIS-vectors are now :
 -----------------------------------------------------------------------------
  energy-cutoff  :      600.00
  volume of cell :      497.01
      direct lattice vectors                 reciprocal lattice vectors
     7.180257540  0.028638879  0.022568802     0.139426387 -0.006408260 -0.041377601
     0.375101445  7.870046820  0.045090423    -0.000486088  0.127125419 -0.006668165
     2.635588136  0.472076640  8.807793004    -0.000354773 -0.000634383  0.113675981
  length of vectors
     7.180350122  7.879109796  9.205780726     0.145577777  0.127301111  0.113678305

VASP's OUTCAR for polymorph S135, relaxed in r2SCAN+D4
  FREE ENERGIE OF THE ION-ELECTRON SYSTEM (eV)
  ---------------------------------------------------
  free  energy   TOTEN  =      -306.81735326 eV
  energy  without entropy=     -306.81735326  energy(sigma->0) =     -306.81735326
  Edisp (eV):   -1.39444
  in kB       0.18577     0.28851     0.27074    -0.02265    -0.03801    -0.02043
  external pressure =        0.25 kB  Pullay stress =        0.00 kB
 VOLUME and BASIS-vectors are now :
 -----------------------------------------------------------------------------
  energy-cutoff  :      600.00
  volume of cell :      498.71
      direct lattice vectors                 reciprocal lattice vectors
     7.171237126 -0.020802516 -0.021270462     0.139303885 -0.006817745 -0.041229885
     0.370109488  7.853437791 -0.048145819     0.000349350  0.127275273 -0.006693544
     2.639758808  0.457831748  8.843276704     0.000336965  0.000676532  0.112944646
  length of vectors
     7.171298843  7.862301456  9.240209918     0.145437126  0.127451640  0.112947175

VASP's OUTCAR for polymorph S11, relaxed in r2SCAN+D3(BJ)
  FREE ENERGIE OF THE ION-ELECTRON SYSTEM (eV)
  ---------------------------------------------------
  free  energy   TOTEN  =      -614.48402548 eV
  energy  without entropy=     -614.48402548  energy(sigma->0) =     -614.48402548
 Edisp (eV)   -3.69933
  in kB      -1.34166    -1.15038    -0.86754     0.18257     0.18833     0.23824
  external pressure =       -1.12 kB  Pullay stress =        0.00 kB
 VOLUME and BASIS-vectors are now :
 -----------------------------------------------------------------------------
  energy-cutoff  :      600.00
  volume of cell :      950.71
      direct lattice vectors                 reciprocal lattice vectors
     8.036318493 -0.000280998  0.003487895     0.124437405 -0.031233958 -0.007855060
     2.579033620 10.277069236 -0.008312427     0.000013871  0.097281014 -0.024121311
     1.442746904  2.853531074 11.509093093    -0.000037701  0.000079727  0.086872778
  length of vectors
     8.036319255 10.595736670 11.945014945     0.128537659  0.100226910  0.086872823

VASP's OUTCAR for polymorph S11, relaxed in r2SCAN+D4
  FREE ENERGIE OF THE ION-ELECTRON SYSTEM (eV)
  ---------------------------------------------------
  free  energy   TOTEN  =      -613.74825781 eV
  energy  without entropy=     -613.74825781  energy(sigma->0) =     -613.74825781
  Edisp (eV):   -2.92792
  in kB      -3.61477    -3.58710    -3.31657     0.28821     0.13557     0.13738
  external pressure =       -3.51 kB  Pullay stress =        0.00 kB
 VOLUME and BASIS-vectors are now :
 -----------------------------------------------------------------------------
  energy-cutoff  :      600.00
  volume of cell :      962.30
      direct lattice vectors                 reciprocal lattice vectors
     8.069565721 -0.001706939  0.002100782     0.123917842 -0.031115951 -0.007752053
     2.587881226 10.304949723  0.004688210     0.000026807  0.097044987 -0.024121336
     1.446205931  2.876190995 11.573102385    -0.000022505 -0.000033664  0.086418433
  length of vectors
     8.069566175 10.624930118 12.012522010     0.127999720  0.099997845  0.086418442

VASP's OUTCAR for polymorph S11, relaxed in r2SCAN+rVV10
  FREE ENERGIE OF THE ION-ELECTRON SYSTEM (eV)
  ---------------------------------------------------
  free  energy   TOTEN  =      -599.29497716 eV
  energy  without entropy=     -599.29497716  energy(sigma->0) =     -599.29497716
  in kB      -2.94455    -2.80263    -2.46538     0.25077     0.20267     0.17121
  external pressure =       -2.74 kB  Pullay stress =        0.00 kB
 VOLUME and BASIS-vectors are now :
 -----------------------------------------------------------------------------
  energy-cutoff  :      600.00
  volume of cell :      953.79
      direct lattice vectors                 reciprocal lattice vectors
     8.052295785  0.007490173 -0.010514778     0.124206775 -0.031063945 -0.007891846
     2.574920812 10.300599007 -0.019593336    -0.000122129  0.097065883 -0.024382393
     1.453050919  2.889446278 11.495557509     0.000113402  0.000137028  0.086941350
  length of vectors
     8.052306133 10.617576983 11.941863305     0.128275379  0.100081475  0.086941532

VASP's OUTCAR for polymorph S201, relaxed in r2SCAN+D3(BJ)
  FREE ENERGIE OF THE ION-ELECTRON SYSTEM (eV)
  ---------------------------------------------------
  free  energy   TOTEN  =      -614.10109778 eV
  energy  without entropy=     -614.10109778  energy(sigma->0) =     -614.10109778
 Edisp (eV)   -3.52131
  in kB      -3.59533    -3.02805    -2.37954     0.13146     0.46497     0.03467
  external pressure =       -3.00 kB  Pullay stress =        0.00 kB
 VOLUME and BASIS-vectors are now :
 -----------------------------------------------------------------------------
  energy-cutoff  :      600.00
  volume of cell :      998.52
      direct lattice vectors                 reciprocal lattice vectors
     8.908982404 -0.017169578 -0.013384277     0.112298580  0.013092925  0.018026384
    -1.135236025  9.753162333 -0.011762389     0.000210965  0.102566078  0.008851039
    -1.730452330 -0.988695179 11.498271260     0.000130934  0.000120163  0.086999633
  length of vectors
     8.909009003  9.819015973 11.669714023     0.114487319  0.102947490  0.086999814

VASP's OUTCAR for polymorph S201, relaxed in r2SCAN+D4
  FREE ENERGIE OF THE ION-ELECTRON SYSTEM (eV)
  ---------------------------------------------------
  free  energy   TOTEN  =      -613.37281569 eV
  energy  without entropy=     -613.37281569  energy(sigma->0) =     -613.37281569
  Edisp (eV):   -2.75480
  in kB      -3.22782    -2.81542    -2.14905     0.22975     0.46394     0.12040
  external pressure =       -2.73 kB  Pullay stress =        0.00 kB
 VOLUME and BASIS-vectors are now :
 -----------------------------------------------------------------------------
  energy-cutoff  :      600.00
  volume of cell :     1013.31
      direct lattice vectors                 reciprocal lattice vectors
     8.961136737 -0.021223033 -0.021801077     0.111667744  0.013044963  0.018029902
    -1.146201561  9.799793373  0.008641033     0.000262680  0.102066097  0.008612332
    -1.750892820 -0.969721310 11.545721883     0.000210659 -0.000051756  0.086639767
  length of vectors
     8.961188388  9.866600368 11.717921270     0.113863662  0.102429144  0.086640038

VASP's OUTCAR for polymorph S204, relaxed in r2SCAN+D3(BJ)
  FREE ENERGIE OF THE ION-ELECTRON SYSTEM (eV)
  ---------------------------------------------------
  free  energy   TOTEN  =      -307.08991078 eV
  energy  without entropy=     -307.08991078  energy(sigma->0) =     -307.08991078
 Edisp (eV)   -1.75859
  in kB      -2.14197    -2.41105    -1.99252    -0.13503     0.19950     0.04219
  external pressure =       -2.18 kB  Pullay stress =        0.00 kB
 VOLUME and BASIS-vectors are now :
 -----------------------------------------------------------------------------
  energy-cutoff  :      600.00
  volume of cell :      499.85
      direct lattice vectors                 reciprocal lattice vectors
     7.407666106 -0.032584765 -0.001346151     0.134882984 -0.024399834 -0.027359071
     1.408868081  7.744925089  0.038650655     0.000567453  0.129015154 -0.000314794
     1.768177378  0.013463631  8.705285795     0.000018338 -0.000576588  0.114869903
  length of vectors
     7.407737895  7.872119650  8.883053151     0.139775856  0.129016786  0.114871352

VASP's OUTCAR for polymorph S204, relaxed in r2SCAN+D4
  FREE ENERGIE OF THE ION-ELECTRON SYSTEM (eV)
  ---------------------------------------------------
  free  energy   TOTEN  =      -306.72559157 eV
  energy  without entropy=     -306.72559157  energy(sigma->0) =     -306.72559157
  Edisp (eV):   -1.37848
  in kB      -2.63134    -1.94909    -2.51598     0.21610    -0.16976    -0.02060
  external pressure =       -2.37 kB  Pullay stress =        0.00 kB
 VOLUME and BASIS-vectors are now :
 -----------------------------------------------------------------------------
  energy-cutoff  :      600.00
  volume of cell :      506.12
      direct lattice vectors                 reciprocal lattice vectors
     7.453935765 -0.049162327 -0.000578428     0.133996962 -0.023993662 -0.027085966
     1.396475967  7.741046495  0.051225127     0.000850984  0.129031465 -0.000526088
     1.775240432  0.024012455  8.761019581     0.000003871 -0.000756023  0.114143254
  length of vectors
     7.454097910  7.866166155  8.939100586     0.138796726  0.129035344  0.114145758

VASP's OUTCAR for polymorph S32, relaxed in r2SCAN+D3(BJ)
  FREE ENERGIE OF THE ION-ELECTRON SYSTEM (eV)
  ---------------------------------------------------
  free  energy   TOTEN  =      -614.39049070 eV
  energy  without entropy=     -614.39049070  energy(sigma->0) =     -614.39049070
 Edisp (eV)   -3.69724
  in kB      -0.68328     0.21600     0.03568    -0.12647     0.11444     0.63684
  external pressure =       -0.14 kB  Pullay stress =        0.00 kB
 VOLUME and BASIS-vectors are now :
 -----------------------------------------------------------------------------
  energy-cutoff  :      600.00
  volume of cell :      951.37
      direct lattice vectors                 reciprocal lattice vectors
     8.139764455 -0.000000000  0.000000000     0.122853678 -0.025615551 -0.005183544
     2.172148990 10.417753530 -0.000000000     0.000000000  0.095989985 -0.027585395
     1.145629668  3.224177895 11.219298623     0.000000000  0.000000000  0.089132131
  length of vectors
     8.139764455 10.641795894 11.729469383     0.125602754  0.099875078  0.089132131

VASP's OUTCAR for polymorph S32, relaxed in r2SCAN+D4
  FREE ENERGIE OF THE ION-ELECTRON SYSTEM (eV)
  ---------------------------------------------------
  free  energy   TOTEN  =      -613.66415951 eV
  energy  without entropy=     -613.66415951  energy(sigma->0) =     -613.66415951
  Edisp (eV):   -2.94091
  in kB      -3.62703    -3.43594    -3.39875    -0.02547     0.02121     0.18852
  external pressure =       -3.49 kB  Pullay stress =        0.00 kB
 VOLUME and BASIS-vectors are now :
 -----------------------------------------------------------------------------
  energy-cutoff  :      600.00
  volume of cell :      960.47
      direct lattice vectors                 reciprocal lattice vectors
     8.150964608  0.006658044 -0.002178332     0.122704571 -0.025797357 -0.005115324
     2.197438412 10.451301975  0.003865418    -0.000085505  0.095709974 -0.027410268
     1.149394560  3.230831660 11.277691302     0.000023730 -0.000037787  0.088679037
  length of vectors
     8.150967619 10.679815704 11.787523157     0.125491362  0.099557668  0.088679049

VASP's OUTCAR for polymorph S32, relaxed in r2SCAN+rVV10
  FREE ENERGIE OF THE ION-ELECTRON SYSTEM (eV)
  ---------------------------------------------------
  free  energy   TOTEN  =      -599.21272090 eV
  energy  without entropy=     -599.21272090  energy(sigma->0) =     -599.21272090
  in kB      -0.76301     0.07419    -0.28299     0.12905     0.29762     0.36957
  external pressure =       -0.32 kB  Pullay stress =        0.00 kB
 VOLUME and BASIS-vectors are now :
 -----------------------------------------------------------------------------
  energy-cutoff  :      600.00
  volume of cell :      951.37
      direct lattice vectors                 reciprocal lattice vectors
     8.139759831  0.007249834 -0.004468055     0.122873585 -0.025506858 -0.005247310
     2.162867644 10.419683736 -0.002684550    -0.000100641  0.095985983 -0.027599147
     1.148914040  3.226810023 11.218205570     0.000048915  0.000012811  0.089132122
  length of vectors
     8.139764286 10.641795563 11.729468982     0.125602755  0.099875082  0.089132136

VASP's OUTCAR for polymorph S12, relaxed in r2SCAN+D3(BJ)
  FREE ENERGIE OF THE ION-ELECTRON SYSTEM (eV)
  ---------------------------------------------------
  free  energy   TOTEN  =      -614.43153095 eV
  energy  without entropy=     -614.43153095  energy(sigma->0) =     -614.43153095
 Edisp (eV)   -3.73990
  in kB      -2.30699    -1.88427    -2.53899    -0.11055     0.21787    -0.01684
  external pressure =       -2.24 kB  Pullay stress =        0.00 kB
 VOLUME and BASIS-vectors are now :
 -----------------------------------------------------------------------------
  energy-cutoff  :      600.00
  volume of cell :      940.00
      direct lattice vectors                 reciprocal lattice vectors
     8.013533993 -0.011611681 -0.016066422     0.124721745 -0.035020890 -0.008178641
     2.461662259  8.773060993 -0.026604451     0.000145608  0.113915016 -0.009704302
     1.195228342  1.136594341 13.359971994     0.000150278  0.000184730  0.074821296
  length of vectors
     8.013558511  9.111920109 13.461399228     0.129803184  0.114327711  0.074821675

VASP's OUTCAR for polymorph S12, relaxed in r2SCAN+D4
  FREE ENERGIE OF THE ION-ELECTRON SYSTEM (eV)
  ---------------------------------------------------
  free  energy   TOTEN  =      -613.69883816 eV
  energy  without entropy=     -613.69883816  energy(sigma->0) =     -613.69883816
  Edisp (eV):   -2.96291
  in kB      -1.79437    -1.23579    -1.97980    -0.09352     0.20439    -0.03158
  external pressure =       -1.67 kB  Pullay stress =        0.00 kB
 VOLUME and BASIS-vectors are now :
 -----------------------------------------------------------------------------
  energy-cutoff  :      600.00
  volume of cell :      951.76
      direct lattice vectors                 reciprocal lattice vectors
     8.053206899  0.007156084  0.001460653     0.124206340 -0.034600995 -0.008039469
     2.458975041  8.821993425  0.021212333    -0.000099055  0.113403413 -0.009456476
     1.179136305  1.118646362 13.402616629    -0.000013380 -0.000175713  0.074628139
  length of vectors
     8.053210211  9.158306404 13.500809777     0.129186210  0.113797052  0.074628347
